# A shear to the peak of the stress for S1: Ca2GaBr3O10

Its self-consistent runs, the preliminary ones and those for corrections included. Energies and band edges depend on the cutoff and k-points, and different programs and functionals share no zero. A gap that is reported also takes in k-points off these meshes. This build of our DFT code has its own zero of energy, so its totals and levels can't be compared with an earlier build's, and its gaps can differ too
| Program | Functional | Cutoff (eV) | Cell | Å³/atom | k-points | Energy (eV) | Band edges on its mesh (eV) | Pressure (GPa) | Largest force (eV/Å) |
| --- | --- | --- | --- | --- | --- | --- | --- | --- | --- |
| Our DFT code | r2scan+rvv10 (spin) | 500 | Ca4Ga2Br6O20 | 19.676 | 10 | −158.80856 | −6.7048 −4.6647 | −0.284 | 0.2388 |
| Our DFT code | r2scan+rvv10 (spin) | 500 | Ca4Ga2Br6O20 | 19.347 | 10 | −158.86454 | −6.6748 −4.5742 | −0.000 | 0.0012 |
| Our DFT code | r2scan+rvv10 (spin) | 500 | Ca4Ga2Br6O20 | 19.347 | 42 | −158.86457 | −6.6779 −4.5742 | −0.000 | 0.0012 |
| Our DFT code | r2scan+rvv10 (spin) | 500 | Ca4Ga2Br6O20 | 19.347 | 16 | −158.86303 | −6.6750 −4.5663 | 0.000 | 0.0007 |
| Our DFT code | r2scan+rvv10 (spin) | 500 | Ca4Ga2Br6O20 | 19.541 | 16 | −158.85234 | −6.6788 −4.5657 | −0.259 | 0.0013 |
| Our DFT code | r2scan+rvv10 (spin) | 500 | Ca4Ga2Br6O20 | 19.541 | 16 | −158.85279 | −6.6712 −4.5855 | −0.258 | 0.0005 |
| Our DFT code | r2scan+rvv10 (spin) | 500 | Ca4Ga2Br6O20 | 19.541 | 16 | −158.86085 | −6.6920 −4.5723 | −0.085 | 0.0002 |
| Our DFT code | r2scan+rvv10 (spin) | 500 | Ca4Ga2Br6O20 | 19.347 | 16 | −158.85993 | −6.6708 −4.5610 | −0.001 | 0.0006 |
| Our DFT code | r2scan+rvv10 (spin) | 500 | Ca4Ga2Br6O20 | 19.347 | 16 | −158.86186 | −6.6740 −4.5678 | 0.002 | 0.0001 |
| Our DFT code | r2scan+rvv10 (spin) | 500 | Ca4Ga2Br6O20 | 19.358 | 16 | −158.86310 | −6.6765 −4.5664 | 0.000 | 0.0016 |
| Our DFT code | r2scan+rvv10 (spin) | 500 | Ca4Ga2Br6O20 | 19.391 | 16 | −158.85036 | −6.6860 −4.5736 | 0.008 | 0.0014 |
| Our DFT code | r2scan+rvv10 (spin) | 500 | Ca4Ga2Br6O20 | 19.377 | 16 | −158.85059 | −6.6840 −4.5749 | −0.000 | 0.0009 |
| Our DFT code | r2scan+rvv10 (spin) | 500 | Ca4Ga2Br6O20 | 19.369 | 16 | −158.86042 | −6.6759 −4.5770 | −0.001 | 0.0012 |
| Our DFT code | r2scan+rvv10 (spin) | 500 | Ca4Ga2Br6O20 | 19.354 | 16 | −158.86051 | −6.6737 −4.5777 | −0.001 | 0.0009 |
| Our DFT code | r2scan+rvv10 (spin) | 500 | Ca4Ga2Br6O20 | 19.349 | 16 | −158.85645 | −6.6772 −4.5761 | 0.003 | 0.0004 |
| Our DFT code | r2scan+rvv10 (spin) | 500 | Ca4Ga2Br6O20 | 19.361 | 16 | −158.85649 | −6.6786 −4.5760 | −0.000 | 0.0005 |
| Our DFT code | r2scan+rvv10 (spin) | 500 | Ca4Ga2Br6O20 | 19.369 | 16 | −158.85058 | −6.6833 −4.5751 | 0.002 | 0.0003 |
| Our DFT code | r2scan+rvv10 (spin) | 500 | Ca4Ga2Br6O20 | 19.376 | 16 | −158.85060 | −6.6841 −4.5751 | −0.000 | 0.0005 |
| Our DFT code | r2scan+rvv10 (spin) | 500 | Ca4Ga2Br6O20 | 19.390 | 16 | −158.84268 | −6.6879 −4.5732 | 0.004 | 0.0011 |
| Our DFT code | r2scan+rvv10 (spin) | 500 | Ca4Ga2Br6O20 | 19.399 | 16 | −158.84270 | −6.6890 −4.5730 | −0.000 | 0.0010 |
| Our DFT code | r2scan+rvv10 (spin) | 500 | Ca4Ga2Br6O20 | 19.422 | 16 | −158.83282 | −6.6920 −4.5699 | 0.005 | 0.0007 |
| Our DFT code | r2scan+rvv10 (spin) | 500 | Ca4Ga2Br6O20 | 19.436 | 16 | −158.83285 | −6.6936 −4.5698 | 0.001 | 0.0012 |
| Our DFT code | r2scan+rvv10 (spin) | 500 | Ca4Ga2Br6O20 | 19.473 | 16 | −158.82168 | −6.6953 −4.5681 | 0.007 | 0.0002 |
| Our DFT code | r2scan+rvv10 (spin) | 500 | Ca4Ga2Br6O20 | 19.488 | 16 | −158.82175 | −6.6961 −4.5684 | −0.001 | 0.0007 |
| Our DFT code | r2scan+rvv10 (spin) | 500 | Ca4Ga2Br6O20 | 19.539 | 16 | −158.81639 | −6.6915 −4.6165 | 0.008 | 0.0011 |
| Our DFT code | r2scan+rvv10 (spin) | 500 | Ca4Ga2Br6O20 | 19.596 | 16 | −158.82233 | −6.7012 −4.6137 | −0.001 | 0.0011 |
| Our DFT code | r2scan+rvv10 (spin) | 500 | Ca4Ga2Br6O20 | 19.610 | 16 | −158.82293 | −6.7054 −4.6179 | −0.003 | 0.0008 |
| Our DFT code | r2scan+rvv10 (spin) | 500 | Ca4Ga2Br6O20 | 19.584 | 16 | −158.82428 | −6.7010 −4.6151 | −0.002 | 0.0003 |
| Our DFT code | r2scan+rvv10 (spin) | 500 | Ca4Ga2Br6O20 | 19.576 | 16 | −158.82431 | −6.7003 −4.6147 | −0.000 | 0.0005 |
| Our DFT code | r2scan+rvv10 (spin) | 500 | Ca4Ga2Br6O20 | 19.462 | 16 | −158.82737 | −6.6950 −4.5686 | −0.001 | 0.0007 |
| Our DFT code | r2scan+rvv10 (spin) | 500 | Ca4Ga2Br6O20 | 19.513 | 16 | −158.81611 | −6.6962 −4.5692 | −0.000 | 0.0002 |
| Our DFT code | r2scan+rvv10 (spin) | 500 | Ca4Ga2Br6O20 | 19.518 | 16 | −158.81613 | −6.6963 −4.5704 | −0.000 | 0.0014 |
